# A shear to the peak of the stress for Rh: GeRh8Au3

Its self-consistent runs, the preliminary ones and those for corrections included. Energies and band edges depend on the cutoff and k-points, and different programs and functionals share no zero
| Program | Functional | Cutoff (eV) | Cell | Å³/atom | k-points | Energy (eV) | Pressure (GPa) | Largest force (eV/Å) |
| --- | --- | --- | --- | --- | --- | --- | --- | --- |
| Our DFT code | r2scan+rvv10 | 500 | Rh1 | 13.583 | 220 | −6413.70268 | −0.004 | 0.0000 |
| Our DFT code | r2scan+rvv10 | 500 | Rh1 | 13.584 | 455 | −6413.70231 | 0.000 | 0.0000 |
| Our DFT code | r2scan+rvv10 | 500 | Rh1 | 13.584 | 7216 | −6413.70175 | 0.024 | 0.0000 |
| Our DFT code | r2scan+rvv10 | 500 | Rh1 | 13.720 | 7216 | −6413.69949 | −2.790 | 0.0000 |
| Our DFT code | r2scan+rvv10 | 500 | Rh1 | 13.720 | 7216 | −6413.69946 | −2.790 | 0.0000 |
| Our DFT code | r2scan+rvv10 | 500 | Rh1 | 13.720 | 7216 | −6413.69984 | −2.808 | 0.0000 |
| Our DFT code | r2scan+rvv10 | 500 | Rh1 | 13.585 | 7216 | −6413.70175 | 0.001 | 0.0000 |
| Our DFT code | r2scan+rvv10 | 500 | Rh1 | 13.588 | 7216 | −6413.68135 | 0.624 | 0.0000 |
| Our DFT code | r2scan+rvv10 | 500 | Rh1 | 13.618 | 7216 | −6413.68144 | −0.022 | 0.0000 |
| Our DFT code | r2scan+rvv10 | 500 | Rh1 | 13.662 | 7216 | −6413.61958 | 1.151 | 0.0000 |
| Our DFT code | r2scan+rvv10 | 500 | Rh1 | 13.714 | 7216 | −6413.61993 | 0.019 | 0.0000 |
| Our DFT code | r2scan+rvv10 | 500 | Rh1 | 13.810 | 7216 | −6413.52923 | 1.146 | 0.0000 |
| Our DFT code | r2scan+rvv10 | 500 | Rh1 | 13.862 | 7216 | −6413.52953 | 0.051 | 0.0000 |
| Our DFT code | r2scan+rvv10 | 500 | Rh1 | 14.005 | 7216 | −6413.42615 | 0.742 | 0.0000 |
| Our DFT code | r2scan+rvv10 | 500 | Rh1 | 14.037 | 7216 | −6413.42616 | 0.067 | 0.0000 |
| Our DFT code | r2scan+rvv10 | 500 | Rh1 | 14.040 | 7216 | −6413.42598 | 0.003 | 0.0000 |
| Our DFT code | r2scan+rvv10 | 500 | Rh1 | 14.211 | 7216 | −6413.32797 | 0.179 | 0.0000 |
| Our DFT code | r2scan+rvv10 | 500 | Rh1 | 14.216 | 7216 | −6413.32701 | 0.051 | 0.0000 |
| Our DFT code | r2scan+rvv10 | 500 | Rh1 | 13.952 | 7216 | −6413.47825 | −0.036 | 0.0000 |
| Our DFT code | r2scan+rvv10 | 500 | Rh1 | 13.951 | 7216 | −6413.47844 | −0.007 | 0.0000 |
| Our DFT code | r2scan+rvv10 | 500 | Rh1 | 14.130 | 7216 | −6413.37466 | 0.013 | 0.0000 |
| Our DFT code | r2scan+rvv10 | 500 | Rh1 | 13.906 | 7216 | −6413.50426 | 0.003 | 0.0000 |
